# The study of a defect in HSE06 for S1: Ba2Ge3Br16

Its self-consistent runs, the preliminary ones and those for corrections included. Energies and band edges depend on the cutoff and k-points, and different programs and functionals share no zero. A gap that is reported also takes in k-points off these meshes
| Program | Functional | Cutoff (eV) | Cell | Å³/atom | k-points | Energy (eV) | Band edges on its mesh (eV) | Pressure (GPa) | Largest force (eV/Å) |
| --- | --- | --- | --- | --- | --- | --- | --- | --- | --- |
| Our DFT code | r2scan+rvv10 | 500 | Ba4Ge6Br32 | 35.648 | 5 | −139035.55380 | 1.5654 4.2330 | −0.094 | 0.0550 |
| Our DFT code | r2scan+rvv10 | 500 | Ba4Ge6Br32 | 35.489 | 5 | −139035.55883 | 1.6224 4.2762 | −0.002 | 0.0023 |
| Our DFT code | r2scan+rvv10 | 500 | Ba4Ge6Br32 | 35.489 | 18 | −139035.55918 | 1.6223 4.2762 | −0.002 | 0.0023 |
| Our DFT code | r2scan (the frozen core as stored) | 500 | Ba4Ge6Br32 | 35.489 | 5 | −139096.68225 | 1.6334 4.2952 | 0.605 | 0.0333 |
| Our DFT code | r2scan (the frozen core as stored) | 500 | Ba4Ge6Br32 | 35.489 | 18 | −139096.68257 | 1.6333 4.2952 | 0.605 | 0.0332 |
| Our DFT code | r2scan (the frozen core as stored) | 500 | Ba4Ge6Br32 | 35.489 | 18 | −139096.68257 | 1.6333 4.2952 |  |  |
| Our DFT code | hse06 (the frozen core as stored) | 500 | Ba4Ge6Br32 | 35.489 | 3 | −138760.45184 | 1.2234 4.6127 |  |  |
| Our DFT code | r2scan (the frozen core as stored) | 500 | Ba4Ge6Br32 | 35.489 | 10 | −139096.68254 | 1.6333 4.2952 | 0.605 | 0.0333 |
| VASP | r2scan | 330 | Ba4Ge6Br32 | 35.489 | 10 | −662.75387 |  | 0.746 | 0.0633 |
| VASP | r2scan+rvv10 | 330 | Ba4Ge6Br32 | 35.489 | 10 | −654.21492 |  | 0.226 | 0.0693 |
| Our DFT code | r2scan | 500 | Ba4Ge6Br32 | 35.489 | 5 | −139096.66859 | 1.6384 4.3044 | 0.626 | 0.0257 |
| Our DFT code | r2scan | 500 | Ba4Ge6Br32 | 35.489 | 18 | −139096.66890 | 1.6383 4.3044 | 0.626 | 0.0257 |
| Our DFT code | r2scan | 500 | Ba4Ge6Br32 | 35.489 | 5 | −139096.66859 | 1.6384 4.3044 |  |  |
| Our DFT code | r2scan | 500 | Ba4Ge6Br32 | 35.489 | 7 | −139096.66882 | 1.6384 4.3044 |  |  |

Its other runs
| Program | Run | Functional | Cutoff or basis | Atoms | k-mesh | Charge | Energy (eV) | Levels round the gap (eV) |
| --- | --- | --- | --- | --- | --- | --- | --- | --- |
| VASP | supercell | pbesol | 300 eV | 84 | one point |  | −279.70608 | −0.667 −0.665 1.719 1.743 |
| VASP | supercell | pbesol | 300 eV | 84 | one point | -1 | −280.23415 | −0.547 −0.517 1.690 1.704 |
| VASP | supercell | pbesol | 300 eV | 84 | one point | -1 | −280.20629 | −0.514 −0.478 1.604 1.635 |
| VASP | supercell | pbesol | 300 eV | 84 | one point | -1 | −280.10273 | −0.174 −0.166 1.700 1.728 |
| VASP | supercell | pbesol | 300 eV | 84 | one point | +1 | −279.54947 | −0.647 −0.623 0.547 1.655 |
| VASP | supercell | pbesol | 300 eV | 84 | one point | +1 | −278.93636 | −0.782 −0.762 −0.741 1.750 |
| VASP | supercell | pbesol | 300 eV | 84 | one point | +1 | −279.54752 | −0.652 −0.627 0.607 1.670 |
| VASP | supercell | pbesol | 300 eV | 84 | one point | +1 | −278.99408 | −0.812 −0.785 1.744 1.766; −0.761 −0.714 −0.703 −0.640 |
| VASP | supercell | pbesol | 300 eV | 84 | one point | -1 | −280.22388 | −0.518 −0.490 1.664 1.679 |
| VASP | supercell | pbesol | 300 eV | 84 | one point |  | −279.66977 | −0.723 −0.706 1.748 1.753; −0.691 −0.672 −0.621 1.750 |
| VASP | supercell | pbesol | 300 eV | 84 | one point |  | −279.75122 | −0.679 −0.667 1.755 1.788; −0.690 −0.677 −0.274 1.756 |
| VASP | supercell | pbesol | 300 eV | 84 | one point |  | −279.67191 | −0.702 −0.683 1.746 1.750; −0.669 −0.659 −0.598 1.748 |
| VASP | supercell | r2scan+rvv10 | 330 eV | 84 | one point |  | −1308.46850 | −0.934 −0.933 1.855 1.894 |
| VASP | supercell | r2scan+rvv10 | 330 eV | 84 | one point | -1 | −1303.16617 | −0.807 −0.764 1.825 1.840 |
| VASP | supercell | r2scan+rvv10 | 330 eV | 84 | one point | +1 | −1301.79893 | −0.908 −0.871 0.299 1.806 |
| VASP | supercell | r2scan+rvv10 | 330 eV | 84 | one point |  | −1302.44126 | −0.980 −0.956 1.922 1.960; −0.979 −0.955 −0.558 1.924 |
| VASP | supercell distorted for a carrier | pbesol | 300 eV | 84 | one point | -1 | −279.30453 | 0.195 1.092 1.589 1.597 |
| VASP | supercell distorted for a carrier | pbesol | 300 eV | 84 | one point | -1 | −279.23636 | 0.238 1.167 1.578 1.583 |
| VASP | supercell distorted for a carrier | pbesol | 300 eV | 84 | one point | -1 | −279.22199 | 0.265 1.224 1.567 1.581 |
| VASP | supercell distorted for a carrier | pbesol | 300 eV | 84 | one point | -1 | −279.15515 | 0.208 1.174 1.583 1.586 |
| VASP | supercell distorted for a carrier | pbesol | 300 eV | 84 | one point | -1 | −279.11250 | 0.285 1.270 1.565 1.569 |
| VASP | supercell distorted for a carrier | r2scan+rvv10 | 330 eV | 84 | one point | -1 | −1302.11860 | 0.046 1.023 1.708 1.717 |
| VASP | supercell distorted for a carrier | r2scan+rvv10 | 330 eV | 84 | one point | -1 | −1302.02886 | 0.080 1.033 1.708 1.717 |
| VASP | supercell | pbesol | 300 eV | 84 | one point | -1 | −280.23487 | −0.524 −0.494 1.670 1.682 |
| VASP | supercell | pbesol | 300 eV | 84 | one point | -1 | −280.22835 | −0.506 −0.469 1.673 1.684 |
| VASP | supercell | pbesol | 300 eV | 84 | one point |  | −279.69979 | −0.648 −0.643 1.714 1.738 |
| VASP | supercell | hse06 | 330 eV | 84 | one point | +1 | −320.74559 | −1.309 −1.274 0.631 2.157 |
| VASP | supercell | hse06 | 330 eV | 84 | one point |  | −321.57322 | −1.339 −1.338 2.200 2.235 |
| VASP | supercell | hse06 | 330 eV | 84 | one point | -1 | −321.99014 | −1.247 −1.219 2.176 2.191 |
| VASP | supercell | hse06 | 330 eV | 84 | one point |  | −321.05475 | −1.363 −1.329 2.255 2.279; −1.362 −1.329 −0.405 2.256 |
